# A search under pressure: Cs7K6Rb7Tl7N9

DFT here is VASP in r²SCAN+rVV10.

P1 at 15 GPa, as DFT relaxed it:
P1; a 5.056, b 11.762, c 13.671, α 72.5, β 88.3, γ 80.5
Cs 0.740 0.603 0.152
Cs 0.074 0.899 0.320
Cs 0.030 0.939 0.876
Cs 0.282 0.404 0.176
Cs 0.565 0.879 0.530
Cs 0.976 0.074 0.466
Cs 0.675 0.658 0.739
K 0.408 0.128 0.822
K 0.615 0.766 0.914
K 0.549 0.945 0.192
K 0.739 0.488 0.588
K 0.392 0.235 0.412
K 0.104 0.834 0.695
Rb 0.198 0.779 0.112
Rb 0.823 0.220 0.225
Rb 0.311 0.263 0.988
Rb 0.866 0.147 0.662
Rb 0.671 0.709 0.368
Rb 0.303 0.330 0.594
Rb 0.867 0.101 0.050
Tl 0.810 0.316 0.819
Tl 0.243 0.549 0.365
Tl 0.812 0.398 0.395
Tl 0.174 0.658 0.546
Tl 0.188 0.598 0.927
Tl 0.247 0.467 0.766
Tl 0.749 0.446 0.977
N 0.529 0.041 0.340
N 0.338 0.009 0.017
N 0.553 0.950 0.992
N 0.586 0.932 0.727
N 0.341 0.152 0.182
N 0.329 0.114 0.281
N 0.707 0.857 0.055
N 0.404 0.096 0.594
N 0.383 0.014 0.681
Cs has 1 to 7 N at 2.71–3.47 Å; K has 0 to 6 N at 2.45–2.97 Å; Rb has 1 to 5 N at 2.53–4.11 Å; N–N contacts of 1.29–1.32 Å.

VASP's OSZICAR for P1 at 15 GPa, and the stress from its OUTCAR, to which the script adds a correction for the finite basis (the Pulay stress):
       N       E                     dE             d eps       ncg     rms          rms(c)
DAV:   1    -0.783220869737E+03   -0.78322E+03   -0.18471E+01 20752   0.215E+01    0.866E+01
DAV:   2    -0.782025974008E+03    0.11949E+01   -0.12231E+01 23000   0.213E+01    0.631E+01
DAV:   3    -0.784636745580E+03   -0.26108E+01   -0.28133E+01 22944   0.323E+01    0.101E+01
DAV:   4    -0.781763732237E+03    0.28730E+01   -0.53073E+00 21304   0.171E+01    0.542E+00
DAV:   5    -0.781812992257E+03   -0.49260E-01   -0.19519E+00 22912   0.784E+00    0.534E+00
DAV:   6    -0.781803275041E+03    0.97172E-02   -0.56115E-01 21480   0.435E+00    0.293E+00
DAV:   7    -0.781799863196E+03    0.34118E-02   -0.97230E-02 24264   0.157E+00    0.186E+00
DAV:   8    -0.781805100201E+03   -0.52370E-02   -0.45470E-02 23864   0.139E+00    0.320E+00
DAV:   9    -0.781802000088E+03    0.31001E-02   -0.59974E-02 22528   0.143E+00    0.778E+00
DAV:  10    -0.781801490979E+03    0.50911E-03   -0.22836E-02 23720   0.977E-01    0.480E-01
DAV:  11    -0.781801498418E+03   -0.74396E-05   -0.37735E-03 25032   0.285E-01    0.558E-01
DAV:  12    -0.781801641346E+03   -0.14293E-03   -0.95238E-04 26248   0.138E-01    0.394E-01
DAV:  13    -0.781801761028E+03   -0.11968E-03   -0.27780E-04 23240   0.943E-02    0.249E-01
DAV:  14    -0.781801501528E+03    0.25950E-03   -0.99641E-04 19864   0.195E-01    0.959E-01
DAV:  15    -0.781801485294E+03    0.16234E-04   -0.14852E-04 17840   0.588E-02    0.260E-01
DAV:  16    -0.781801469791E+03    0.15504E-04   -0.43468E-05 12712   0.366E-02    0.122E-01
DAV:  17    -0.781801447497E+03    0.22293E-04   -0.89268E-05 15408   0.413E-02    0.143E-01
DAV:  18    -0.781801451523E+03   -0.40256E-05   -0.15235E-05  9280   0.266E-02
   1 F= -.78180145E+03 E0= -.78177196E+03  d E =-.589744E-01
  in kB     148.87121   149.42508   148.76471    -0.00232     0.07538     0.09778
  external pressure =      149.02 kB  Pullay stress =        0.00 kB

P2 at 15 GPa, as DFT relaxed it:
P1; a 5.080, b 11.850, c 13.562, α 72.4, β 85.0, γ 79.0
Cs 0.110 0.792 0.132
Cs 0.697 0.606 0.146
Cs 0.871 0.150 0.648
Cs 0.984 0.943 0.878
Cs 0.591 0.888 0.511
Cs 0.014 0.083 0.432
Cs 0.658 0.668 0.733
K 0.573 0.774 0.915
K 0.336 0.983 0.198
K 0.144 0.840 0.370
K 0.747 0.485 0.588
K 0.422 0.241 0.407
K 0.101 0.840 0.693
Rb 0.374 0.135 0.813
Rb 0.893 0.237 0.196
Rb 0.272 0.269 0.000
Rb 0.703 0.721 0.345
Rb 0.298 0.412 0.183
Rb 0.307 0.331 0.595
Rb 0.773 0.086 0.058
Tl 0.789 0.314 0.825
Tl 0.271 0.546 0.376
Tl 0.838 0.401 0.385
Tl 0.188 0.647 0.563
Tl 0.154 0.604 0.933
Tl 0.230 0.466 0.774
Tl 0.713 0.455 0.971
N 0.758 0.993 0.287
N 0.273 0.034 0.011
N 0.462 0.951 0.993
N 0.585 0.929 0.719
N 0.419 0.161 0.244
N 0.563 0.073 0.312
N 0.609 0.870 0.065
N 0.416 0.090 0.583
N 0.388 0.011 0.673
Cs has 1 to 6 N at 2.67–3.51 Å; K has 0 to 6 N at 2.46–2.94 Å; Rb has 1 to 5 N at 2.57–3.71 Å; N–N contacts of 1.30–1.33 Å.

VASP's OSZICAR for P2 at 15 GPa, and the stress from its OUTCAR, to which the script adds a correction for the finite basis (the Pulay stress):
       N       E                     dE             d eps       ncg     rms          rms(c)
DAV:   1     0.610449181589E+04    0.61045E+04   -0.15090E+05 14008   0.194E+03
DAV:   2     0.973607520211E+03   -0.51309E+04   -0.49337E+04 14120   0.740E+02
DAV:   3    -0.662213897812E+03   -0.16358E+04   -0.15432E+04 22520   0.481E+02
DAV:   4    -0.916021525915E+03   -0.25381E+03   -0.24603E+03 24256   0.208E+02
DAV:   5    -0.933588415474E+03   -0.17567E+02   -0.17241E+02 23168   0.601E+01
DAV:   6    -0.936108813380E+03   -0.25204E+01   -0.25054E+01 26120   0.174E+01    0.365E+02
DAV:   7    -0.806329403610E+03    0.12978E+03   -0.28671E+01 19184   0.424E+01    0.223E+02
DAV:   8    -0.784835402840E+03    0.21494E+02   -0.52215E+01 25384   0.307E+01    0.360E+01
DAV:   9    -0.784863097859E+03   -0.27695E-01   -0.16062E+01 21320   0.103E+01    0.326E+01
DAV:  10    -0.783642030660E+03    0.12211E+01   -0.20332E+00 25776   0.508E+00    0.320E+01
DAV:  11    -0.781802295061E+03    0.18397E+01   -0.54016E+00 24288   0.113E+01    0.229E+01
DAV:  12    -0.782740674196E+03   -0.93838E+00   -0.95026E+00 23616   0.128E+01    0.159E+01
DAV:  13    -0.782930009548E+03   -0.18934E+00   -0.32416E+00 22112   0.705E+00    0.122E+01
DAV:  14    -0.781815590780E+03    0.11144E+01   -0.19633E+00 23472   0.854E+00    0.849E+00
DAV:  15    -0.781691890477E+03    0.12370E+00   -0.11979E+00 23528   0.422E+00    0.535E+00
DAV:  16    -0.781713546340E+03   -0.21656E-01   -0.22143E-01 23200   0.237E+00    0.352E+00
DAV:  17    -0.781676048416E+03    0.37498E-01   -0.15762E-01 23704   0.264E+00    0.215E+00
DAV:  18    -0.781650540280E+03    0.25508E-01   -0.14278E-01 22544   0.166E+00    0.107E+00
DAV:  19    -0.781654079752E+03   -0.35395E-02   -0.55445E-02 22600   0.928E-01    0.112E+00
DAV:  20    -0.781652061810E+03    0.20179E-02   -0.11892E-02 24096   0.610E-01    0.764E-01
DAV:  21    -0.781651715253E+03    0.34656E-03   -0.60254E-03 23176   0.499E-01    0.640E-01
DAV:  22    -0.781652040175E+03   -0.32492E-03   -0.25166E-03 23576   0.333E-01    0.511E-01
DAV:  23    -0.781651769056E+03    0.27112E-03   -0.17797E-03 23800   0.232E-01    0.373E-01
DAV:  24    -0.781651782870E+03   -0.13813E-04   -0.11461E-03 24216   0.201E-01    0.397E-01
DAV:  25    -0.781651930451E+03   -0.14758E-03   -0.57066E-04 22216   0.122E-01    0.226E-01
DAV:  26    -0.781651911171E+03    0.19280E-04   -0.25410E-04 19936   0.107E-01    0.135E-01
DAV:  27    -0.781651947838E+03   -0.36667E-04   -0.21240E-04 21552   0.881E-02    0.133E-01
DAV:  28    -0.781651896759E+03    0.51079E-04   -0.12825E-04 16280   0.873E-02    0.904E-02
DAV:  29    -0.781651897710E+03   -0.95128E-06   -0.21103E-04 16808   0.654E-02    0.755E-02
DAV:  30    -0.781651901754E+03   -0.40433E-05   -0.37617E-05 13384   0.287E-02
   1 F= -.78165190E+03 E0= -.78161838E+03  d E =-.670470E-01
  in kB     148.71575   149.09955   148.91794     0.01988     0.06547    -0.17227
  external pressure =      148.91 kB  Pullay stress =        0.00 kB

P3 at 15 GPa, as DFT relaxed it:
P1; a 5.041, b 11.913, c 13.563, α 72.6, β 85.5, γ 79.2
Cs 0.386 0.140 0.812
Cs 0.707 0.611 0.145
Cs 0.984 0.944 0.875
Cs 0.293 0.414 0.182
Cs 0.595 0.887 0.514
Cs 0.008 0.085 0.439
Cs 0.666 0.667 0.732
K 0.579 0.775 0.913
K 0.331 0.972 0.200
K 0.147 0.846 0.378
K 0.754 0.490 0.583
K 0.420 0.242 0.406
K 0.105 0.840 0.693
Rb 0.125 0.791 0.119
Rb 0.880 0.231 0.200
Rb 0.272 0.268 0.003
Rb 0.883 0.148 0.648
Rb 0.706 0.734 0.334
Rb 0.318 0.334 0.589
Rb 0.771 0.083 0.060
Tl 0.797 0.321 0.820
Tl 0.268 0.559 0.371
Tl 0.835 0.404 0.387
Tl 0.194 0.647 0.564
Tl 0.162 0.607 0.928
Tl 0.240 0.467 0.773
Tl 0.720 0.456 0.970
N 0.754 0.991 0.291
N 0.270 0.026 0.014
N 0.466 0.946 0.996
N 0.584 0.931 0.716
N 0.401 0.152 0.247
N 0.550 0.066 0.315
N 0.620 0.867 0.067
N 0.422 0.095 0.582
N 0.387 0.013 0.668
Cs has 1 to 7 N at 2.74–3.57 Å; K has 0 to 6 N at 2.43–2.89 Å; Rb has 1 to 5 N at 2.56–3.51 Å; N–N contacts of 1.30–1.32 Å.

VASP's OSZICAR for P3 at 15 GPa, and the stress from its OUTCAR, to which the script adds a correction for the finite basis (the Pulay stress):
       N       E                     dE             d eps       ncg     rms          rms(c)
DAV:   1    -0.781609719778E+03   -0.78161E+03   -0.41505E-04 20760   0.605E-02    0.186E-01
DAV:   2    -0.781609718704E+03    0.10734E-05   -0.10014E-04 12360   0.577E-02    0.176E-01
DAV:   3    -0.781609721654E+03   -0.29495E-05   -0.43786E-05 10416   0.407E-02    0.159E-01
DAV:   4    -0.781609726769E+03   -0.51150E-05   -0.69739E-05 15584   0.639E-02    0.335E-02
DAV:   5    -0.781609720670E+03    0.60992E-05   -0.21737E-05  9408   0.389E-02
   1 F= -.78160972E+03 E0= -.78157837E+03  d E =-.626920E-01
  in kB     149.11216   149.74293   149.57716    -0.08556    -0.01183     0.07788
  external pressure =      149.48 kB  Pullay stress =        0.00 kB

RbTl at 15 GPa, as DFT relaxed it:
Cmce; a 11.169, b 13.859, c 8.244, α 90.0, β 90.0, γ 90.0
Rb 8e 0.750 0.817 0.750
Rb 8d 0.138 0.000 0.500
Rb 8f 0.500 0.295 0.451
Tl 8f 0.500 0.935 0.676
Tl 16g 0.358 0.889 0.376
Rb has 11 to 14 neighbours at 3.08–4.30 Å; Tl has 6 or 10 neighbours at 2.94–3.63 Å.

VASP's OSZICAR for RbTl at 15 GPa, and the stress from its OUTCAR, to which the script adds a correction for the finite basis (the Pulay stress):
       N       E                     dE             d eps       ncg     rms          rms(c)
DAV:   1    -0.813193921494E+03   -0.81319E+03   -0.67693E+00 11688   0.170E+01    0.557E+01
DAV:   2    -0.813170167683E+03    0.23754E-01   -0.10619E+00 14208   0.828E+00    0.438E+01
DAV:   3    -0.813286969239E+03   -0.11680E+00   -0.11533E+00 12632   0.642E+00    0.972E+01
DAV:   4    -0.813153360108E+03    0.13361E+00   -0.11684E+00 13016   0.581E+00    0.196E+01
DAV:   5    -0.813170682214E+03   -0.17322E-01   -0.14848E-01 14272   0.121E+00    0.128E+01
DAV:   6    -0.813172957812E+03   -0.22756E-02   -0.23973E-02 14320   0.542E-01    0.612E+00
DAV:   7    -0.813173235349E+03   -0.27754E-03   -0.27723E-03 13824   0.225E-01    0.736E+00
DAV:   8    -0.813172654479E+03    0.58087E-03   -0.93746E-04 12712   0.121E-01    0.488E+00
DAV:   9    -0.813172552727E+03    0.10175E-03   -0.33599E-03  9960   0.148E-01    0.147E+00
DAV:  10    -0.813172457088E+03    0.95639E-04   -0.61837E-04 12040   0.100E-01    0.585E-01
DAV:  11    -0.813172471996E+03   -0.14908E-04   -0.13477E-04  8808   0.356E-02    0.160E-01
DAV:  12    -0.813172493091E+03   -0.21095E-04   -0.37513E-05  7184   0.238E-02    0.312E-01
DAV:  13    -0.813172486425E+03    0.66658E-05   -0.50742E-06  4624   0.211E-02
   1 F= -.81317249E+03 E0= -.81315473E+03  d E =-.355195E-01
  in kB     149.54347   149.15162   150.63561     0.00000    -0.00000     0.00000
  external pressure =      149.78 kB  Pullay stress =        0.00 kB

CsTl at 15 GPa, as DFT relaxed it:
Fd-3m (origin choice 1); a 7.593, b 7.593, c 7.593, α 90.0, β 90.0, γ 90.0
Cs 8a 0.500 0.000 0.500
Tl 8b 0.250 0.750 0.250
Cs has 14 neighbours at 3.29–3.80 Å; Tl has 10 neighbours at 3.29–3.80 Å.

VASP's OSZICAR for CsTl at 15 GPa, and the stress from its OUTCAR, to which the script adds a correction for the finite basis (the Pulay stress):
       N       E                     dE             d eps       ncg     rms          rms(c)
DAV:   1    -0.156732325760E+03   -0.15673E+03   -0.13008E+00  4112   0.121E+01    0.427E+00
DAV:   2    -0.156715756384E+03    0.16569E-01   -0.10183E-01  4864   0.455E+00    0.264E+00
DAV:   3    -0.156713440124E+03    0.23163E-02   -0.32345E-02  4928   0.269E+00    0.192E-01
DAV:   4    -0.156713288318E+03    0.15181E-03   -0.75034E-03  3696   0.122E+00    0.142E-01
DAV:   5    -0.156713351395E+03   -0.63077E-04   -0.39550E-04  3824   0.109E-01    0.107E-01
DAV:   6    -0.156713386583E+03   -0.35188E-04   -0.44508E-05  4112   0.865E-02    0.625E-02
DAV:   7    -0.156713410475E+03   -0.23892E-04   -0.37912E-05  4528   0.658E-02    0.195E-02
DAV:   8    -0.156713409606E+03    0.86894E-06   -0.74970E-07  2496   0.632E-03
   1 F= -.15671341E+03 E0= -.15671252E+03  d E =-.177576E-02
  in kB     149.25693   149.25693   149.25693    -0.00000     0.00000     0.00000
  external pressure =      149.26 kB  Pullay stress =        0.00 kB

K10Tl7 at 15 GPa, as DFT relaxed it:
Cm; a 16.766, b 5.065, c 9.603, α 90.0, β 103.0, γ 90.0
K 2a 0.179 0.000 0.963
K 2a 0.387 0.500 0.700
K 2a 0.262 0.500 0.413
K 2a 0.355 0.000 0.857
K 2a 0.297 0.000 0.238
K 2a 0.085 0.500 0.482
K 2a 0.149 0.500 0.112
K 2a 0.224 0.000 0.583
K 2a 0.469 0.000 0.170
K 2a 0.063 0.000 0.655
Tl 2a 0.001 0.000 0.993
Tl 2a 0.335 0.500 0.055
Tl 2a 0.408 0.000 0.530
Tl 2a 0.033 0.500 0.819
Tl 2a 0.442 0.500 0.362
Tl 2a 0.211 0.500 0.786
Tl 2a 0.104 0.000 0.283
K has 8 to 14 neighbours at 2.92–3.99 Å; Tl has 8 to 13 neighbours at 2.92–3.70 Å.

VASP's OSZICAR for K10Tl7 at 15 GPa, and the stress from its OUTCAR, to which the script adds a correction for the finite basis (the Pulay stress):
       N       E                     dE             d eps       ncg     rms          rms(c)
DAV:   1     0.415445697314E+04    0.41545E+04   -0.92412E+04 30160   0.222E+03
DAV:   2     0.692559771970E+03   -0.34619E+04   -0.33682E+04 31320   0.897E+02
DAV:   3    -0.364194842290E+03   -0.10568E+04   -0.10097E+04 41940   0.590E+02
DAV:   4    -0.509873814248E+03   -0.14568E+03   -0.14292E+03 45340   0.236E+02
DAV:   5    -0.518020066291E+03   -0.81463E+01   -0.80774E+01 45430   0.588E+01
DAV:   6    -0.518473295806E+03   -0.45323E+00   -0.45159E+00 45140   0.131E+01    0.460E+01
DAV:   7    -0.444628531742E+03    0.73845E+02   -0.24304E+01 36820   0.432E+01    0.284E+01
DAV:   8    -0.443998638617E+03    0.62989E+00   -0.38759E+00 44140   0.131E+01    0.141E+01
DAV:   9    -0.444045893651E+03   -0.47255E-01   -0.18331E+00 43940   0.895E+00    0.404E+00
DAV:  10    -0.444096482875E+03   -0.50589E-01   -0.41308E-01 42050   0.709E+00    0.190E+00
DAV:  11    -0.444069563601E+03    0.26919E-01   -0.11838E-01 44080   0.333E+00    0.784E-01
DAV:  12    -0.444078260173E+03   -0.86966E-02   -0.34817E-02 43190   0.150E+00    0.485E-01
DAV:  13    -0.444085130280E+03   -0.68701E-02   -0.97453E-03 43380   0.923E-01    0.276E-01
DAV:  14    -0.444087894051E+03   -0.27638E-02   -0.44266E-03 43770   0.362E-01    0.171E-01
DAV:  15    -0.444088655623E+03   -0.76157E-03   -0.23760E-03 43350   0.229E-01    0.127E-01
DAV:  16    -0.444090207394E+03   -0.15518E-02   -0.78977E-03 38990   0.168E-01    0.139E-01
DAV:  17    -0.444090170049E+03    0.37345E-04   -0.18270E-04 42520   0.777E-02    0.120E-01
DAV:  18    -0.444092066652E+03   -0.18966E-02   -0.86527E-03 35940   0.172E-01    0.133E-01
DAV:  19    -0.444093718747E+03   -0.16521E-02   -0.67043E-03 40670   0.118E-01    0.141E-01
DAV:  20    -0.444094311702E+03   -0.59296E-03   -0.11892E-03 42810   0.608E-02    0.138E-01
DAV:  21    -0.444093830602E+03    0.48110E-03   -0.50279E-04 31700   0.317E-02    0.132E-01
DAV:  22    -0.444095006324E+03   -0.11757E-02   -0.30314E-03 36160   0.894E-02    0.144E-01
DAV:  23    -0.444094469593E+03    0.53673E-03   -0.11526E-03 40700   0.597E-02    0.139E-01
DAV:  24    -0.444095108157E+03   -0.63856E-03   -0.15167E-03 36040   0.739E-02    0.132E-01
DAV:  25    -0.444095249344E+03   -0.14119E-03   -0.57210E-03 37400   0.131E-01    0.101E-01
DAV:  26    -0.444095139566E+03    0.10978E-03   -0.51336E-04 42950   0.607E-02    0.938E-02
DAV:  27    -0.444094592995E+03    0.54657E-03   -0.49581E-03 32250   0.773E-02    0.784E-02
DAV:  28    -0.444094451649E+03    0.14135E-03   -0.22409E-03 40300   0.676E-02    0.723E-02
DAV:  29    -0.444094111361E+03    0.34029E-03   -0.65879E-03 33800   0.977E-02    0.586E-02
DAV:  30    -0.444093763429E+03    0.34793E-03   -0.49854E-03 39830   0.847E-02    0.501E-02
DAV:  31    -0.444093685371E+03    0.78058E-04   -0.49545E-04 35070   0.417E-02    0.505E-02
DAV:  32    -0.444093507378E+03    0.17799E-03   -0.14861E-03 37410   0.484E-02    0.493E-02
DAV:  33    -0.444093874558E+03   -0.36718E-03   -0.29437E-03 34420   0.639E-02    0.560E-02
DAV:  34    -0.444093280660E+03    0.59390E-03   -0.92916E-03 34400   0.103E-01    0.451E-02
DAV:  35    -0.444092897415E+03    0.38324E-03   -0.84547E-03 39120   0.108E-01    0.381E-02
DAV:  36    -0.444092485085E+03    0.41233E-03   -0.18620E-02 33500   0.146E-01    0.426E-02
DAV:  37    -0.444092645103E+03   -0.16002E-03   -0.14763E-03 41100   0.815E-02    0.507E-02
DAV:  38    -0.444092704931E+03   -0.59828E-04   -0.30328E-04 30700   0.323E-02    0.479E-02
DAV:  39    -0.444092652531E+03    0.52400E-04   -0.44330E-04 29530   0.289E-02    0.471E-02
DAV:  40    -0.444092710425E+03   -0.57894E-04   -0.55376E-04 34040   0.353E-02    0.380E-02
DAV:  41    -0.444092722715E+03   -0.12290E-04   -0.18142E-03 34580   0.593E-02    0.268E-02
DAV:  42    -0.444092617971E+03    0.10474E-03   -0.56239E-03 35220   0.923E-02    0.291E-02
DAV:  43    -0.444092667708E+03   -0.49737E-04   -0.21583E-04 36100   0.404E-02    0.202E-02
DAV:  44    -0.444092675379E+03   -0.76715E-05   -0.16158E-05 24080   0.181E-02    0.182E-02
DAV:  45    -0.444092670450E+03    0.49299E-05   -0.59402E-05 24310   0.195E-02    0.161E-02
DAV:  46    -0.444092635150E+03    0.35300E-04   -0.81594E-04 34190   0.359E-02    0.134E-02
DAV:  47    -0.444092640591E+03   -0.54410E-05   -0.74247E-05 25380   0.201E-02    0.144E-02
DAV:  48    -0.444092630785E+03    0.98056E-05   -0.11093E-04 25610   0.220E-02    0.105E-02
DAV:  49    -0.444092640585E+03   -0.98000E-05   -0.43652E-05 22850   0.183E-02    0.956E-03
DAV:  50    -0.444092630638E+03    0.99472E-05   -0.16677E-04 23380   0.203E-02    0.872E-03
DAV:  51    -0.444092637224E+03   -0.65855E-05   -0.14331E-04 23070   0.245E-02    0.854E-03
DAV:  52    -0.444092641891E+03   -0.46678E-05   -0.38324E-05 24210   0.161E-02
   1 F= -.44409264E+03 E0= -.44407869E+03  d E =-.279087E-01  mag=     0.4119
  in kB     152.49280   148.71864   152.08583    -0.00000    -0.00000    -0.23420
  external pressure =      151.10 kB  Pullay stress =        0.00 kB

RbN2 at 15 GPa, as DFT relaxed it:
Immm; a 2.986, b 4.654, c 6.367, α 90.0, β 90.0, γ 90.0
Rb 2b 0.500 0.000 0.000
N 4j 0.000 0.500 0.909
Rb has 10 N at 2.61–2.82 Å; N–N contacts of 1.15 Å.

VASP's OSZICAR for RbN2 at 15 GPa, and the stress from its OUTCAR, to which the script adds a correction for the finite basis (the Pulay stress):
       N       E                     dE             d eps       ncg     rms          rms(c)
DAV:   1    -0.340426993717E+02   -0.34043E+02   -0.39726E-01 14544   0.670E+00    0.274E+00
DAV:   2    -0.340433054141E+02   -0.60604E-03   -0.16223E-02 27632   0.833E-01    0.199E+00
DAV:   3    -0.340434638141E+02   -0.15840E-03   -0.35772E-03 20984   0.467E-01    0.391E-01
DAV:   4    -0.340432758043E+02    0.18801E-03   -0.61030E-04 22096   0.223E-01    0.129E-01
DAV:   5    -0.340432833859E+02   -0.75815E-05   -0.60942E-05 23416   0.631E-02    0.506E-02
DAV:   6    -0.340432829419E+02    0.44400E-06   -0.47765E-06 20872   0.202E-02
   1 F= -.34043283E+02 E0= -.34041071E+02  d E =-.442356E-02
  in kB     149.21160   147.40269   148.05190    -0.00000     0.00000     0.00000
  external pressure =      148.22 kB  Pullay stress =        0.00 kB

Cs at 15 GPa, as DFT relaxed it:
P63/mmc; a 3.455, b 3.455, c 5.722, α 90.0, β 90.0, γ 120.0
Cs 2c 0.333 0.667 0.250
Cs has 12 neighbours at 3.46–3.49 Å.

VASP's OSZICAR for Cs at 15 GPa, and the stress from its OUTCAR, to which the script adds a correction for the finite basis (the Pulay stress):
       N       E                     dE             d eps       ncg     rms          rms(c)
DAV:   1    -0.497510728180E+02   -0.49751E+02   -0.78005E-01  4016   0.401E+00    0.520E+00
DAV:   2    -0.497484398150E+02    0.26330E-02   -0.18424E-02  4168   0.101E+00    0.296E+00
DAV:   3    -0.497477254860E+02    0.71433E-03   -0.55212E-03  3600   0.326E-01    0.149E-01
DAV:   4    -0.497477652789E+02   -0.39793E-04   -0.31203E-04  4128   0.109E-01    0.937E-02
DAV:   5    -0.497477855151E+02   -0.20236E-04   -0.16764E-05  4056   0.236E-02    0.468E-02
DAV:   6    -0.497477936288E+02   -0.81137E-05   -0.39233E-06  3864   0.121E-02    0.710E-03
DAV:   7    -0.497477935405E+02    0.88339E-07   -0.37899E-07  3152   0.382E-03
   1 F= -.49747794E+02 E0= -.49746073E+02  d E =-.344068E-02
  in kB     149.64164   149.64164   142.88872     0.00000    -0.00000     0.00000
  external pressure =      147.39 kB  Pullay stress =        0.00 kB
